# A search for the voltage window for F1-1: SrLi2ThO4

Its self-consistent runs, the preliminary ones and those for corrections included. Energies and band edges depend on the cutoff and k-points, and different programs and functionals share no zero
| Program | Functional | Cutoff (eV) | Cell | Å³/atom | k-points | Energy (eV) | Pressure (GPa) | Largest force (eV/Å) |
| --- | --- | --- | --- | --- | --- | --- | --- | --- |
| VASP | r2scan+rvv10 (spin) | 500 | Li2O1 | 7.961 | 16 | −19.90133 |  | 0.0000 |
| VASP | r2scan+rvv10 | 600 | Li2O1 | 7.968 | 10 | −19.90801 | 0.002 | 0.0000 |
| VASP | r2scan+rvv10 | 600 | Li2O1 | 7.968 | 35 | −19.90823 | 0.003 | 0.0000 |
| VASP | r2scan+rvv10 (spin) | 500 | Sr1O1 | 17.213 | 10 | −31.40362 |  | 0.0000 |
| VASP | r2scan+rvv10 | 600 | Sr1O1 | 16.991 | 10 | −31.40399 | 0.029 | 0.0000 |
| VASP | r2scan+rvv10 | 600 | Sr1O1 | 16.991 | 29 | −31.40436 | 0.030 | 0.0000 |
| VASP | r2scan+rvv10 (spin) | 500 | Th1O2 | 14.642 | 10 | −97.56986 |  | 0.0000 |
| VASP | r2scan+rvv10 | 600 | Th1O2 | 14.566 | 8 | −97.57000 | 0.072 | 0.0000 |
| VASP | r2scan+rvv10 | 600 | Th1O2 | 14.566 | 22 | −97.57022 | 0.070 | 0.0000 |
| VASP | r2scan+rvv10 (spin) | 500 | Li23Sr6 | 28.317 | 3 | −210.94867 |  | 0.0670 |
| VASP | r2scan+rvv10 (spin) | 600 | Li23Sr6 | 28.509 | 3 | −211.04054 | −0.008 | 0.0183 |
| VASP | r2scan+rvv10 | 500 | Li23Sr6 | 28.509 | 4 | −210.76128 |  | 0.0366 |
| VASP | r2scan+rvv10 (spin) | 500 | Li23Sr6 | 28.509 | 4 | −210.76125 |  | 0.0362 |
| VASP | r2scan+rvv10 (spin) | 500 | Li23Sr6 | 28.509 | 4 | −210.79696 |  | 0.0320 |
| VASP | r2scan+rvv10 (spin) | 600 | Li23Sr6 | 28.509 | 8 | −210.90347 | −0.109 | 0.0432 |
| VASP | r2scan+rvv10 (spin) | 600 | Li23Sr6 | 28.509 | 8 | −210.90352 | −0.109 | 0.0429 |
| VASP | r2scan+rvv10 (spin) | 500 | Sr1O2 | 13.980 | 18 | −37.56102 |  | 0.0352 |
| VASP | r2scan+rvv10 | 600 | Sr1O2 | 13.720 | 12 | −37.56632 | 0.079 | 0.0055 |
| VASP | r2scan+rvv10 | 600 | Sr1O2 | 13.720 | 50 | −37.56695 | 0.071 | 0.0069 |
| VASP | r2scan+rvv10 (spin) | 500 | Li16O8 | 7.962 | 12 | −159.20865 |  | 0.0279 |
| VASP | r2scan+rvv10 | 600 | Li16O8 | 7.965 | 8 | −159.26018 | −0.021 | 0.0316 |
| VASP | r2scan+rvv10 | 600 | Li16O8 | 7.965 | 27 | −159.26097 | −0.023 | 0.0314 |
